# A search for the first reaction for S3: Cs3ReS3F

Its self-consistent runs, the preliminary ones and those for corrections included. Energies and band edges depend on the cutoff and k-points, and different programs and functionals share no zero
| Program | Functional | Cutoff (eV) | Cell | Å³/atom | k-points | Energy (eV) | Pressure (GPa) | Largest force (eV/Å) |
| --- | --- | --- | --- | --- | --- | --- | --- | --- |
| VASP | r2scan+rvv10 (spin) | 500 | Cs1F1 | 27.188 | 10 | −34.88713 |  | 0.0000 |
| VASP | r2scan+rvv10 | 600 | Cs1F1 | 26.352 | 8 | −34.88631 | 0.009 | 0.0000 |
| VASP | r2scan+rvv10 | 600 | Cs1F1 | 26.352 | 20 | −34.88631 | 0.047 | 0.0000 |
| VASP | r2scan+rvv10 (spin) | 500 | Cs4S4 | 35.303 | 9 | −145.53851 |  | 0.0301 |
| VASP | r2scan+rvv10 | 600 | Cs4S4 | 33.747 | 6 | −145.56641 | 0.004 | 0.0045 |
| VASP | r2scan+rvv10 | 600 | Cs4S4 | 33.747 | 24 | −145.56533 | 0.035 | 0.0080 |
| VASP | r2scan+rvv10 (spin) | 500 | Cs10Re6S14 | 31.865 | 6 | −727.60148 |  | 0.3788 |
| VASP | r2scan+rvv10 | 600 | Cs10Re6S14 | 30.495 | 3 | −727.82305 | −0.036 | 0.0174 |
| VASP | r2scan+rvv10 | 600 | Cs10Re6S14 | 30.495 | 14 | −727.82356 | 0.014 | 0.0444 |
| VASP | r2scan+rvv10 (spin) | 500 | Cs8Re4S16 | 33.968 | 5 | −578.44146 |  | 0.2283 |
| VASP | r2scan+rvv10 (spin) | 600 | Cs8Re4S16 | 32.121 | 6 | −578.66062 | 0.014 | 0.0132 |
| VASP | r2scan+rvv10 | 500 | Cs8Re4S16 | 32.121 | 12 | −578.18817 |  | 0.0853 |
| VASP | r2scan+rvv10 (spin) | 500 | Cs8Re4S16 | 32.121 | 12 | −578.61708 |  | 0.0150 |
| VASP | r2scan+rvv10 (spin) | 500 | Cs8Re4S16 | 32.121 | 12 | −578.54553 |  | 0.0305 |
| VASP | r2scan+rvv10 (spin) | 500 | Cs8Re4S16 | 32.121 | 12 | −578.54071 |  | 0.0310 |
| VASP | r2scan+rvv10 (spin) | 500 | Cs8Re4S16 | 32.121 | 12 | −578.52945 |  | 0.0327 |
| VASP | r2scan+rvv10 (spin) | 600 | Cs8Re4S16 | 32.121 | 18 | −578.65386 | 0.065 | 0.0159 |
| VASP | r2scan+rvv10 (spin) | 500 | Cs2S2 | 43.196 | 11 | −72.72184 |  | 0.0290 |
| VASP | r2scan+rvv10 | 600 | Cs2S2 | 41.530 | 8 | −72.73370 | 0.013 | 0.0048 |
| VASP | r2scan+rvv10 | 600 | Cs2S2 | 41.530 | 30 | −72.73463 | 0.031 | 0.0054 |
| VASP | r2scan+rvv10 (spin) | 500 | Na4Cl3 | 24.900 | 8 | −42.83400 |  | 0.1456 |
| VASP | r2scan+rvv10 (spin) | 600 | Na4Cl3 | 24.559 | 10 | −42.86605 | −0.041 | 0.0097 |
| VASP | r2scan+rvv10 | 600 | Na4Cl3 | 24.559 | 33 | −42.86296 | 0.029 | 0.0102 |
| VASP | r2scan+rvv10 (spin) | 500 | Na4Cl12 | 23.805 | 9 | −99.46628 |  | 0.0644 |
| VASP | r2scan+rvv10 | 600 | Na4Cl12 | 22.709 | 6 | −99.54727 | 0.018 | 0.0084 |
| VASP | r2scan+rvv10 | 600 | Na4Cl12 | 22.709 | 16 | −99.54665 | 0.100 | 0.0114 |
| VASP | r2scan+rvv10 (spin) | 500 | Na1Cl1 | 21.943 | 10 | −13.30872 |  | 0.0000 |
| VASP | r2scan+rvv10 | 600 | Na1Cl1 | 21.407 | 8 | −13.31157 | 0.001 | 0.0000 |
| VASP | r2scan+rvv10 | 600 | Na1Cl1 | 21.407 | 22 | −13.31332 | 0.087 | 0.0000 |
| VASP | r2scan+rvv10 (spin) | 500 | Na6Cl6 | 22.553 | 6 | −78.98477 |  | 0.0241 |
| VASP | r2scan+rvv10 | 600 | Na6Cl6 | 21.965 | 6 | −79.01155 | −0.010 | 0.0028 |
| VASP | r2scan+rvv10 | 600 | Na6Cl6 | 21.965 | 15 | −79.01200 | 0.091 | 0.0029 |
| VASP | r2scan+rvv10 (spin) | 500 | Na2Cl2 | 29.090 | 10 | −26.09289 |  | 0.0159 |
| VASP | r2scan+rvv10 | 600 | Na2Cl2 | 26.128 | 8 | −26.31276 | 0.032 | 0.0018 |
| VASP | r2scan+rvv10 | 600 | Na2Cl2 | 26.157 | 8 | −26.31260 | −0.001 | 0.0003 |
| VASP | r2scan+rvv10 | 600 | Na2Cl2 | 26.157 | 32 | −26.31268 | 0.099 | 0.0000 |
| VASP | r2scan+rvv10 (spin) | 500 | Cs1Cl1 | 35.569 | 10 | −36.63192 |  | 0.0000 |
| VASP | r2scan+rvv10 | 600 | Cs1Cl1 | 34.076 | 8 | −36.64031 | 0.041 | 0.0000 |
| VASP | r2scan+rvv10 | 600 | Cs1Cl1 | 34.076 | 20 | −36.64027 | 0.075 | 0.0000 |
| VASP | r2scan+rvv10 (spin) | 500 | Na1F1 | 12.387 | 16 | −12.08489 |  | 0.0000 |
| VASP | r2scan+rvv10 | 600 | Na1F1 | 11.807 | 10 | −12.09076 | −0.020 | 0.0000 |
| VASP | r2scan+rvv10 | 600 | Na1F1 | 11.807 | 35 | −12.09080 | 0.127 | 0.0000 |
| VASP | r2scan+rvv10 (spin) | 500 | Cs8Re12S24 | 24.698 | 4 | −1085.60082 |  | 0.2418 |
| VASP | r2scan+rvv10 | 600 | Cs8Re12S24 | 23.859 | 3 | −1085.88398 | 0.003 | 0.0133 |
| VASP | r2scan+rvv10 | 600 | Cs8Re12S24 | 23.859 | 8 | −1085.89864 | 0.059 | 0.0242 |
| VASP | r2scan+rvv10 (spin) | 500 | Cs12Re12S30 | 29.998 | 2 | −1246.97969 |  | 0.1624 |
| VASP | r2scan+rvv10 | 600 | Cs12Re12S30 | 28.682 | 2 | −1247.43082 | 0.016 | 0.0051 |
| VASP | r2scan+rvv10 | 600 | Cs12Re12S30 | 28.682 | 6 | −1247.43740 | 0.062 | 0.0128 |
| VASP | r2scan+rvv10 (spin) | 500 | Cs8Re12S26 | 26.118 | 4 | −1102.07587 |  | 0.1953 |
| VASP | r2scan+rvv10 | 600 | Cs8Re12S26 | 24.894 | 2 | −1102.47713 | −0.034 | 0.0035 |
| VASP | r2scan+rvv10 | 600 | Cs8Re12S26 | 24.894 | 8 | −1102.49295 | 0.042 | 0.0160 |
